# Thermal expansion and heat capacity: In2Ni3Si3, polymorph S8

The nominal charges in In2Ni3Si3 are In +3, Ni +2 and Si -4.

Thermal expansion and heat capacity of polymorph S8, from harmonic phonons in the learned potential
| At 300 K | Value | Error bar | The bar covers |
| --- | --- | --- | --- |
| Volume expansion, first order (10⁻⁶/K) | 42.9 | ±15.0 | supercell, mesh and strain; the two theories |
| Volume expansion, quasi-harmonic over volume (10⁻⁶/K) | 57.9 | ±15.3 | the two theories; the fit's range |
| Grüneisen parameter, αBV/Cv | 1.72 | ±0.60 | supercell, mesh and strain; the two theories |
| Cp (J/(K mol of atoms)) | 23.15 | ±0.36 | supercell, mesh and strain; the expansion's bar |
| Vibrational entropy (J/(K mol of atoms)) | 31.25 | ±0.01 | supercell, mesh and strain |
| Static bulk modulus (GPa) | 99.4 | ±0.1 | supercell, mesh and strain |
| Bulk modulus, quasi-harmonic over volume (GPa) | 82.2 | ±2.6 | the fit's range |
| Cp (J/(g K)) | 0.378 | ±0.006 | supercell, mesh and strain; the expansion's bar |
| Debye temperature of the hot limit, from the mean square frequency (K) | 430 | not calculated | nothing |

Linear expansion of S8 at 300 K, to first order (10⁻⁶/K)
| Run | Along a | Along b | Along c | Least principal value | Middle | Greatest |
| --- | --- | --- | --- | --- | --- | --- |
| Main | 14.2 | 10.1 | 19.5 | 4.9 | 13.9 | 24.2 |
| Repeated with other settings | 13.6 | 10.4 | 20.3 | 6.5 | 13.8 | 23.4 |

Against temperature
| T (K) | Volume expansion, first order (10⁻⁶/K) | Volume expansion, quasi-harmonic over volume (10⁻⁶/K) | Cp, first order (J/(g K)) | Bulk modulus, quasi-harmonic over volume (GPa) |
| --- | --- | --- | --- | --- |
| 100 | 28.9 | 35.2 | 0.223 | 93.1 |
| 200 | 39.5 | 49.8 | 0.337 | 87.8 |
| 300 | 42.9 | 57.9 | 0.378 | 82.2 |
| 400 | 44.3 | 65.0 | 0.397 | 76.2 |
| 600 | 45.4 | none | 0.416 | none |
| 900 | 45.9 | none | 0.432 | none |

Sources of the error bar on the first-order volume expansion of S8, added in quadrature
| Source | Arithmetic | Change (10⁻⁶/K) |
| --- | --- | --- |
| supercell, mesh and strain | 43.72 − 42.93 | 0.79 |
| the two theories | 57.94 − 42.93 | 15.01 |

Limits and warnings
No bar covers anharmonicity beyond the quasi-harmonic level or the functional's error.
With the force constants interpolated between the supercell's own wave vectors, S8 has imaginary modes down to 0.33i THz, which are left out of any sum that meets them. At q = (1/2, 1/2, 0) in the conventional cell's reciprocal axes, interpolation gives 0.33i THz, and a supercell that holds that wave vector gives 0.32i THz. So the structure may distort when cold, and values that hang on the lowest modes are unsure.
For In in S8 48% of the rms force isn't harmonic at 600 K, so that element's motion is rough from there.
No separate long-range electric term is added to the phonons, so the splitting of longitudinal from transverse optical modes is missing at Γ and rough near it.
Values above room temperature assume that the phase survives. The electrons' heat capacity is left out.

Wall time and hardware
The relaxation and the phonons at rest, under strain and at each volume, with their tests, in the learned potential, for S8 (32 atoms in the cell): 215 s on one H100 and 20 CPU cores, both shared with up to five other calculations.
